# Phonons of Al2O3 in DFT: Al2ZnW3O13

Calculated with VASP (r²SCAN+rVV10) and phonopy.

## The displacements

| Run | Atom | Displacement (Å) | Energy above the undisplaced cell (meV) | Restoring force over displacement (eV/Å²) | Electronic steps |
| --- | --- | --- | --- | --- | --- |
| 1 | Al 1 | 0.0000 −0.0107 0.0169 | 4.47 | 20.978 | 11 |
| 2 | O 33 | 0.0100 0.0173 0.0000 | 4.47 | 19.931 | 11 |
| 3 | O 33 | 0.0000 −0.0107 0.0169 | 5.02 | 24.269 | 11 |
| 4 | Al 1 | 0.0000 0.0107 −0.0169 | 4.20 | 20.809 | 11 |
| 5 | O 33 | −0.0100 −0.0173 0.0000 | 3.97 | 20.633 | 11 |
| 6 | O 33 | 0.0000 0.0107 −0.0169 | 5.02 | 24.268 | 11 |

## The run that the report quotes

```
DAV:   5    -0.760440485732E+03   -0.12819E-02   -0.59616E-03   776   0.279E-01    0.116E-01
DAV:   6    -0.760440519129E+03   -0.33397E-04   -0.34344E-04   832   0.668E-02    0.135E-01
DAV:   7    -0.760440831224E+03   -0.31210E-03   -0.26343E-05   816   0.203E-02    0.255E-02
DAV:   8    -0.760440809837E+03    0.21388E-04   -0.21411E-05   808   0.203E-02    0.206E-02
DAV:   9    -0.760440824376E+03   -0.14539E-04   -0.19162E-06   424   0.976E-03    0.747E-03
DAV:  10    -0.760440830298E+03   -0.59226E-05   -0.18735E-06   408   0.686E-03    0.243E-03
DAV:  11    -0.760440831053E+03   -0.75518E-06   -0.63697E-07   408   0.415E-03
   1 F= -.76044083E+03 E0= -.76044083E+03  d E =-.122741E-13
```

```
  FREE ENERGIE OF THE ION-ELECTRON SYSTEM (eV)
  ---------------------------------------------------
  free  energy   TOTEN  =      -760.44083105 eV

  energy  without entropy=     -760.44083105  energy(sigma->0) =     -760.44083105
 POSITION                                       TOTAL-FORCE (eV/Angst)
 -----------------------------------------------------------------------------------
      0.91999      1.36035      1.09704        -0.025465      0.326371     -0.367753
      3.29474      5.48425      1.08015        -0.034319     -0.003997     -0.001894
     -1.45476      5.48425      1.08015        -0.026355     -0.003997     -0.001887
      0.91999      9.59744      1.08015        -0.030315      0.003551     -0.002423
      0.91999     -1.37106      5.40075        -0.030414     -0.012361      0.017895
      3.29474      2.74213      5.40075        -0.027409      0.002898      0.004587
     -1.45476      2.74213      5.40075        -0.033298      0.002895      0.004657
      0.91999      6.85532      5.40075        -0.030357     -0.001448      0.002269
      1.64737      2.85333      3.24045        -0.006579     -0.004964      0.011071
      4.02212      6.96652      3.24045        -0.021890     -0.033508      0.003472
     -0.72738      6.96652      3.24045        -0.011591     -0.029175      0.000448
      1.64737     11.07971      3.24045        -0.016467     -0.024570     -0.000287
      1.64737      0.11120      7.56105        -0.016499     -0.031845      0.002053
      4.02212      4.22439      7.56105         0.011003     -0.022146      0.026203
     -0.72738      4.22439      7.56105        -0.020106     -0.022932      0.001071
      1.64737      8.33758      7.56105        -0.013950     -0.025787     -0.001892
     -1.64737      2.63092      1.08015         0.025343      0.026033     -0.008790
      0.72738      6.74411      1.08015         0.016772      0.019697     -0.002221
     -4.02212      6.74411      1.08015         0.012656      0.002072     -0.008175
     -1.64737     10.85730      1.08015        -0.014611      0.017550     -0.012328
     -1.64737     -0.11120      5.40075         0.012888      0.023569      0.005579
      0.72738      4.00199      5.40075         0.014029      0.028826      0.003532
     -4.02212      4.00199      5.40075         0.014281      0.029251      0.007997
     -1.64737      8.11518      5.40075         0.017975      0.025195      0.006876
      0.72738      4.22439      1.08015         0.017627     -0.050192     -0.008041
      3.10213      8.33758      1.08015         0.005342     -0.026090     -0.008930
     -1.64737      8.33758      1.08015         0.044557     -0.034402     -0.012860
      0.72738     12.45077      1.08015         0.013586     -0.032763     -0.002298
      0.72738      1.48226      5.40075         0.016033     -0.023024      0.007983
      3.10213      5.59545      5.40075         0.017420     -0.028811      0.005479
     -1.64737      5.59545      5.40075         0.012467     -0.027230      0.006721
      0.72738      9.70864      5.40075         0.016316     -0.023509      0.003482
     -0.72738      1.25986      3.24045        -0.042130      0.030429      0.026883
      1.64737      5.37305      3.24045        -0.016409      0.026584     -0.001796
     -3.10213      5.37305      3.24045        -0.013849      0.020432      0.002109
     -0.72738      9.48624      3.24045        -0.010207      0.029505      0.001128
     -0.72738     -1.48226      7.56105        -0.008577      0.018964      0.003559
      1.64737      2.63092      7.56105        -0.013887      0.027847     -0.000152
     -3.10213      2.63092      7.56105        -0.023763      0.047387      0.011429
     -0.72738      6.74411      7.56105        -0.018704      0.023223      0.000585
     -0.91999      4.11319      3.24045         0.030655      0.002039     -0.001740
      1.45476      8.22638      3.24045         0.028096     -0.000806      0.000325
     -3.29474      8.22638      3.24045         0.048856     -0.046470      0.065595
     -0.91999     12.33957      3.24045         0.031900     -0.000564     -0.000685
     -0.91999      1.37106      7.56105         0.028755     -0.000524     -0.000664
      1.45476      5.48425      7.56105         0.032580     -0.000841      0.000397
     -3.29474      5.48425      7.56105         0.012683     -0.044826      0.063007
     -0.91999      9.59744      7.56105         0.030057      0.002056     -0.001714
      0.00000      2.74213      4.08016         0.002160     -0.012859     -0.017263
      2.37475      6.85532      4.08016         0.003322      0.003748     -0.013115
     -2.37475      6.85532      4.08016        -0.010654      0.017535     -0.021555
      0.00000     10.96850      4.08016        -0.001620     -0.003416     -0.012783
      0.00000      0.00000      8.40076        -0.003478      0.009541     -0.009233
      2.37475      4.11319      8.40076        -0.010167     -0.006094      0.000181
     -2.37475      4.11319      8.40076         0.017242     -0.032590      0.024632
      0.00000      8.22638      8.40076         0.003693      0.006108     -0.000928
     -0.00000      5.48425      2.40074        -0.003726      0.006119      0.016007
      2.37475      9.59744      2.40074         0.010134     -0.006102      0.017297
     -2.37475      9.59744      2.40074        -0.014063     -0.032853      0.044695
     -0.00000     13.71063      2.40074         0.003466      0.009624      0.007733
     -0.00000      2.74213      6.72134         0.001599     -0.003453      0.004043
      2.37475      6.85532      6.72134        -0.003339      0.003744      0.003740
     -2.37475      6.85532      6.72134         0.010405      0.017347     -0.004674
     -0.00000     10.96850      6.72134        -0.002309     -0.012736     -0.000449
      0.00000      0.00000      1.91986        -0.035196     -0.085229      0.068198
      2.37475      4.11319      1.91986         0.003854      0.003411      0.005734
     -2.37475      4.11319      1.91986        -0.002483      0.004202     -0.003538
      0.00000      8.22638      1.91986        -0.005780     -0.000231     -0.007697
      0.00000     -2.74213      6.24046        -0.009293      0.006888     -0.028734
      2.37475      1.37106      6.24046        -0.002055     -0.001238     -0.014712
     -2.37475      1.37106      6.24046         0.004058     -0.004754     -0.015140
      0.00000      5.48425      6.24046         0.002319     -0.000105     -0.012470
     -0.00000      2.74213      0.24044         0.027233     -0.074121      0.078965
      2.37475      6.85532      0.24044         0.002490      0.004092      0.013200
     -2.37475      6.85532      0.24044        -0.003868      0.003191      0.022572
     -0.00000     10.96850      0.24044         0.005954     -0.000211      0.009017
     -0.00000      0.00000      4.56104         0.009596      0.006839     -0.012048
      2.37475      4.11319      4.56104        -0.003965     -0.004654      0.001810
     -2.37475      4.11319      4.56104         0.002072     -0.001178      0.002207
     -0.00000      8.22638      4.56104        -0.002325     -0.000157      0.004444
 -----------------------------------------------------------------------------------
    total drift:                                0.000078      0.000065      0.000034
```

## Frequencies at the wave vectors that the supercell holds, in THz

(0.000, 0.500, 0.500): 6.75 7.90 8.57 9.30 10.11 10.61 10.85 11.03 11.19 11.77 11.94 13.20 13.34 13.68 14.50 14.77 15.06 16.54 16.85 17.14 18.64 19.01 19.29 20.16 20.22 21.59 22.90 23.18 23.35 24.68

(0.000, 0.000, 0.500): 6.84 6.84 6.84 6.84 9.92 9.92 12.13 12.13 12.87 12.87 12.87 12.87 15.51 15.51 15.51 15.51 16.35 16.35 16.37 16.37 16.37 16.37 20.33 20.33 21.24 21.24 21.24 21.24 25.39 25.39

(0.000, 0.500, 0.000): 7.07 7.07 7.53 7.53 9.54 9.54 11.39 11.39 12.38 12.38 13.47 13.47 13.95 13.95 15.18 15.18 16.02 16.02 16.57 16.57 17.82 17.82 19.16 19.16 20.14 20.14 23.00 23.00 25.17 25.17
